# A shear to the peak of the stress for F1-1: Cs2KZn6H12Au3N6O30

Its self-consistent runs, the preliminary ones and those for corrections included. Energies and band edges depend on the cutoff and k-points, and different programs and functionals share no zero. A gap that is reported also takes in k-points off these meshes
| Program | Functional | Cutoff (eV) | Cell | Å³/atom | k-points | Energy (eV) | Band edges on its mesh (eV) | Pressure (GPa) | Largest force (eV/Å) |
| --- | --- | --- | --- | --- | --- | --- | --- | --- | --- |
| Our DFT code | r2scan+rvv10 | 500 | Cs2K1Zn6Au3N6H12O30 | 12.634 | 10 | −91862.33258 | 3.9035 6.3561 | −0.001 | 0.0062 |
| Our DFT code | r2scan+rvv10 | 500 | Cs2K1Zn6Au3N6H12O30 | 12.634 | 31 | −91862.33252 | 3.9031 6.3540 | −0.001 | 0.0062 |
| Our DFT code | r2scan+rvv10 | 500 | Cs2K1Zn6Au3N6H12O30 | 12.634 | 14 | −91862.32990 | 3.9034 6.3512 | −0.020 | 0.0011 |
| Our DFT code | r2scan+rvv10 | 500 | Cs2K1Zn6Au3N6H12O30 | 12.761 | 14 | −91862.32127 | 3.7752 6.2683 | −0.260 | 0.0022 |
| Our DFT code | r2scan+rvv10 | 500 | Cs2K1Zn6Au3N6H12O30 | 12.761 | 14 | −91862.31959 | 3.7843 6.2577 | −0.264 | 0.0015 |
| Our DFT code | r2scan+rvv10 | 500 | Cs2K1Zn6Au3N6H12O30 | 12.761 | 14 | −91862.32049 | 3.8054 6.2642 | −0.243 | 0.0023 |
| Our DFT code | r2scan+rvv10 | 500 | Cs2K1Zn6Au3N6H12O30 | 12.634 | 14 | −91862.32709 | 3.9069 6.3551 | −0.023 | 0.0012 |
| Our DFT code | r2scan+rvv10 | 500 | Cs2K1Zn6Au3N6H12O30 | 12.634 | 14 | −91862.32787 | 3.9060 6.3458 | −0.040 | 0.0018 |
| Our DFT code | r2scan+rvv10 | 500 | Cs2K1Zn6Au3N6H12O30 | 12.623 | 14 | −91862.33016 | 3.9110 6.3598 | 0.000 | 0.0018 |
| Our DFT code | r2scan+rvv10 | 500 | Cs2K1Zn6Au3N6H12O30 | 12.588 | 14 | −91862.29290 | 3.9317 6.3705 | 0.006 | 0.0017 |
| Our DFT code | r2scan+rvv10 | 500 | Cs2K1Zn6Au3N6H12O30 | 12.593 | 14 | −91862.29292 | 3.9283 6.3670 | −0.001 | 0.0020 |
| Our DFT code | r2scan+rvv10 | 500 | Cs2K1Zn6Au3N6H12O30 | 12.552 | 14 | −91862.17142 | 3.9483 6.3765 | 0.017 | 0.0019 |
| Our DFT code | r2scan+rvv10 | 500 | Cs2K1Zn6Au3N6H12O30 | 12.564 | 14 | −91862.17157 | 3.9350 6.3672 | 0.002 | 0.0017 |
| Our DFT code | r2scan+rvv10 | 500 | Cs2K1Zn6Au3N6H12O30 | 12.565 | 14 | −91862.17156 | 3.9348 6.3669 | 0.001 | 0.0020 |
| Our DFT code | r2scan+rvv10 | 500 | Cs2K1Zn6Au3N6H12O30 | 12.537 | 14 | −91861.96732 | 3.9277 6.3622 | 0.045 | 0.0024 |
| Our DFT code | r2scan+rvv10 | 500 | Cs2K1Zn6Au3N6H12O30 | 12.564 | 14 | −91861.96751 | 3.9053 6.3437 | 0.006 | 0.0012 |
| Our DFT code | r2scan+rvv10 | 500 | Cs2K1Zn6Au3N6H12O30 | 12.568 | 14 | −91861.96719 | 3.9021 6.3400 | 0.002 | 0.0022 |
| Our DFT code | r2scan+rvv10 | 500 | Cs2K1Zn6Au3N6H12O30 | 12.571 | 14 | −91861.68145 | 3.8647 6.3367 | 0.097 | 0.0022 |
| Our DFT code | r2scan+rvv10 | 500 | Cs2K1Zn6Au3N6H12O30 | 12.656 | 14 | −91861.68399 | 3.8048 6.2731 | 0.076 | 0.0010 |
| Our DFT code | r2scan+rvv10 | 500 | Cs2K1Zn6Au3N6H12O30 | 12.916 | 14 | −91861.66439 | 3.6280 6.1251 | −0.200 | 0.0027 |
| Our DFT code | r2scan+rvv10 | 500 | Cs2K1Zn6Au3N6H12O30 | 12.745 | 14 | −91861.68672 | 3.7425 6.2184 | 0.025 | 0.0018 |
| Our DFT code | r2scan+rvv10 | 500 | Cs2K1Zn6Au3N6H12O30 | 12.770 | 14 | −91861.68584 | 3.7261 6.2047 | 0.005 | 0.0010 |
| Our DFT code | r2scan+rvv10 | 500 | Cs2K1Zn6Au3N6H12O30 | 12.965 | 14 | −91861.48544 | 3.5883 6.0322 | −0.253 | 0.0016 |
| Our DFT code | r2scan+rvv10 | 500 | Cs2K1Zn6Au3N6H12O30 | 12.768 | 14 | −91861.63735 | 3.6566 6.1258 | −0.054 | 0.0019 |
| Our DFT code | r2scan+rvv10 | 500 | Cs2K1Zn6Au3N6H12O30 | 12.683 | 14 | −91861.91077 | 3.7433 6.2418 | 0.021 | 0.0012 |
| Our DFT code | r2scan+rvv10 | 500 | Cs2K1Zn6Au3N6H12O30 | 12.655 | 14 | −91861.91692 | 3.7645 6.2713 | 0.182 | 0.0007 |
| Our DFT code | r2scan+rvv10 | 500 | Cs2K1Zn6Au3N6H12O30 | 12.734 | 14 | −91861.92712 | 3.7036 6.2044 | 0.010 | 0.0018 |
| Our DFT code | r2scan+rvv10 | 500 | Cs2K1Zn6Au3N6H12O30 | 12.731 | 14 | −91861.92791 | 3.7119 6.2058 | 0.030 | 0.0015 |
| Our DFT code | r2scan+rvv10 | 500 | Cs2K1Zn6Au3N6H12O30 | 12.753 | 14 | −91861.92919 | 3.7027 6.1897 | 0.026 | 0.0013 |
| Our DFT code | r2scan+rvv10 | 500 | Cs2K1Zn6Au3N6H12O30 | 12.971 | 14 | −91861.93262 | 3.5875 6.0383 | −0.111 | 0.0015 |
| Our DFT code | r2scan+rvv10 | 500 | Cs2K1Zn6Au3N6H12O30 | 12.797 | 14 | −91861.93198 | 3.6958 6.1600 | 0.061 | 0.0020 |
| Our DFT code | r2scan+rvv10 | 500 | Cs2K1Zn6Au3N6H12O30 | 12.862 | 14 | −91861.93579 | 3.6593 6.1124 | 0.011 | 0.0019 |
| Our DFT code | r2scan+rvv10 | 500 | Cs2K1Zn6Au3N6H12O30 | 12.878 | 14 | −91861.93599 | 3.6489 6.1004 | −0.006 | 0.0014 |
| Our DFT code | r2scan+rvv10 | 500 | Cs2K1Zn6Au3N6H12O30 | 12.875 | 14 | −91861.93587 | 3.6507 6.1028 | −0.003 | 0.0015 |
| Our DFT code | r2scan+rvv10 | 500 | Cs2K1Zn6Au3N6H12O30 | 12.670 | 14 | −91861.82950 | 3.8018 6.2639 | 0.004 | 0.0010 |
| Our DFT code | r2scan+rvv10 | 500 | Cs2K1Zn6Au3N6H12O30 | 12.675 | 14 | −91861.82876 | 3.7987 6.2625 | 0.002 | 0.0018 |
| Our DFT code | r2scan+rvv10 | 500 | Cs2K1Zn6Au3N6H12O30 | 12.868 | 14 | −91861.53249 | 3.6663 6.1502 | −0.036 | 0.0014 |
| Our DFT code | r2scan+rvv10 | 500 | Cs2K1Zn6Au3N6H12O30 | 12.839 | 14 | −91861.54312 | 3.6796 6.1634 | 0.016 | 0.0011 |
| Our DFT code | r2scan+rvv10 | 500 | Cs2K1Zn6Au3N6H12O30 | 12.855 | 14 | −91861.54606 | 3.6656 6.1528 | 0.003 | 0.0011 |
| Our DFT code | r2scan+rvv10 | 500 | Cs2K1Zn6Au3N6H12O30 | 12.858 | 14 | −91861.54771 | 3.6594 6.1504 | −0.004 | 0.0012 |
| Our DFT code | r2scan+rvv10 | 500 | Cs2K1Zn6Au3N6H12O30 | 12.723 | 14 | −91861.75811 | 3.7599 6.2313 | 0.006 | 0.0011 |
| Our DFT code | r2scan+rvv10 | 500 | Cs2K1Zn6Au3N6H12O30 | 12.733 | 14 | −91861.75659 | 3.7543 6.2261 | −0.004 | 0.0015 |
